# A search for the first reaction for S1: Ba5VSe4N2

Its self-consistent runs, the preliminary ones and those for corrections included. Energies and band edges depend on the cutoff and k-points, and different programs and functionals share no zero
| Program | Functional | Cutoff (eV) | Cell | Å³/atom | k-points | Energy (eV) | Pressure (GPa) | Largest force (eV/Å) |
| --- | --- | --- | --- | --- | --- | --- | --- | --- |
| VASP | r2scan+rvv10 (spin) | 500 | Ba1Se1 | 36.534 | 8 | −46.29501 |  | 0.0000 |
| VASP | r2scan+rvv10 | 600 | Ba1Se1 | 36.180 | 8 | −46.29848 | −0.009 | 0.0000 |
| VASP | r2scan+rvv10 | 600 | Ba1Se1 | 36.180 | 20 | −46.30319 | −0.024 | 0.0000 |
| VASP | r2scan+rvv10 (spin) | 500 | V1N1 | 8.549 | 32 | −27.64671 |  | 0.0000 |
| VASP | r2scan+rvv10 | 600 | V1N1 | 8.445 | 96 | −27.66914 | −0.159 | 0.0000 |
| VASP | r2scan+rvv10 (spin) | 500 | V1N1 | 8.445 | 192 | −27.64930 |  | 0.0000 |
| VASP | r2scan+rvv10 | 500 | V1N1 | 8.445 | 192 | −27.64930 |  | 0.0000 |
| VASP | r2scan+rvv10 (spin) | 500 | V2N2 | 8.445 | 256 | −55.29806 |  | 0.0007 |
| VASP | r2scan+rvv10 (spin) | 500 | V2N2 | 8.445 | 96 | −55.29824 |  | 0.0000 |
| VASP | r2scan+rvv10 (spin) | 500 | V2N2 | 8.445 | 228 | −55.29691 |  | 0.0009 |
| VASP | r2scan+rvv10 | 600 | V1N1 | 8.445 | 462 | −27.66888 | −0.023 | 0.0000 |
| VASP | r2scan+rvv10 (spin) | 500 | Ba8V4N12 | 18.738 | 7 | −422.29680 |  | 0.2731 |
| VASP | r2scan+rvv10 | 600 | Ba8V4N12 | 18.215 | 6 | −422.48759 | 0.034 | 0.0255 |
| VASP | r2scan+rvv10 | 600 | Ba8V4N12 | 18.215 | 15 | −422.50160 | 0.044 | 0.0200 |
| VASP | r2scan+rvv10 (spin) | 500 | V1N1 | 8.681 | 20 | −27.23704 |  | 0.0000 |
| VASP | r2scan+rvv10 (spin) | 600 | V1N1 | 8.552 | 47 | −27.27027 | 0.491 | 0.0000 |
| VASP | r2scan+rvv10 (spin) | 600 | V1N1 | 8.553 | 47 | −27.27023 | 0.419 | 0.0000 |
| VASP | r2scan+rvv10 | 500 | V1N1 | 8.552 | 84 | −27.24618 |  | 0.0000 |
| VASP | r2scan+rvv10 (spin) | 500 | V1N1 | 8.552 | 84 | −27.24618 |  | 0.0000 |
| VASP | r2scan+rvv10 (spin) | 500 | V1N1 | 8.552 | 84 | −27.24218 |  | 0.0000 |
| VASP | r2scan+rvv10 (spin) | 500 | V2N2 | 8.552 | 144 | −54.69642 |  | 0.0000 |
| VASP | r2scan+rvv10 (spin) | 500 | V1N1 | 8.552 | 104 | −27.24408 |  | 0.0000 |
| VASP | r2scan+rvv10 (spin) | 500 | V2N2 | 8.552 | 144 | −54.69268 |  | 0.0000 |
| VASP | r2scan+rvv10 (spin) | 600 | V2N2 | 8.845 | 32 | −54.79830 | 0.096 | 0.0000 |
| VASP | r2scan+rvv10 (spin) | 600 | V2N2 | 8.845 | 275 | −54.79464 | 0.439 | 0.0000 |
| VASP | r2scan+rvv10 | 600 | C1O2 | 650.000 | 1 | −25.19197 | −0.000 | 0.0070 |
| VASP | r2scan+rvv10 | 600 | C1O2 | 650.000 | 1 | −25.19197 | −0.000 | 0.0072 |
| VASP | r2scan+rvv10 (spin) | 500 | C4O8 | 17.268 | 4 | −101.83379 |  | 0.3835 |
| VASP | r2scan+rvv10 | 600 | C4O8 | 13.412 | 4 | −102.13509 | −0.075 | 0.0238 |
| VASP | r2scan+rvv10 | 600 | C4O8 | 13.446 | 4 | −102.13466 | −0.008 | 0.0006 |
| VASP | r2scan+rvv10 | 600 | C4O8 | 13.446 | 15 | −102.13500 | −0.185 | 0.0004 |
| VASP | r2scan+rvv10 (spin) | 500 | C4O8 | 14.733 | 6 | −102.00402 |  | 0.3249 |
| VASP | r2scan+rvv10 | 600 | C4O8 | 13.441 | 4 | −102.13432 | −0.039 | 0.0099 |
| VASP | r2scan+rvv10 | 600 | C4O8 | 13.441 | 15 | −102.13514 | −0.208 | 0.0097 |
| VASP | r2scan+rvv10 (spin) | 500 | C2O4 | 14.759 | 18 | −50.96311 |  | 0.3321 |
| VASP | r2scan+rvv10 | 600 | C2O4 | 13.429 | 15 | −51.01568 | −0.078 | 0.0307 |
| VASP | r2scan+rvv10 | 600 | C2O4 | 13.429 | 60 | −51.01582 | −0.233 | 0.0301 |
| VASP | r2scan+rvv10 (spin) | 500 | Ba2C2N4 | 16.049 | 9 | −118.28532 |  | 0.0104 |
| VASP | r2scan+rvv10 | 600 | Ba2C2N4 | 16.067 | 6 | −118.31091 | −0.009 | 0.0010 |
| VASP | r2scan+rvv10 | 600 | Ba2C2N4 | 16.067 | 27 | −118.31268 | −0.083 | 0.0004 |
| VASP | r2scan+rvv10 (spin) | 500 | Ba3V2O8 | 15.917 | 5 | −201.36574 |  | 0.3913 |
| VASP | r2scan+rvv10 | 600 | Ba3V2O8 | 15.649 | 5 | −201.43694 | −0.060 | 0.0129 |
| VASP | r2scan+rvv10 | 600 | Ba3V2O8 | 15.649 | 16 | −201.43717 | −0.049 | 0.0140 |
